# Excerpts of the DFT runs: Sc2Ti3Si3H30

Calculated with VASP (r²SCAN+rVV10).

The nominal charges in Sc2Ti3Si3H30 are Sc +3, Ti +4, Si +4 and H -1.

VASP, the last line of OSZICAR for every state that had DFT:
polymorph F1, state F1-1, 38 atoms: 1 F= -.20764853E+03 E0= -.20764033E+03  d E =-.164032E-01
    E0 / atoms = -207.64033 / 38 = -5.46422 eV
polymorph F1, state F1-2, 38 atoms: 1 F= -.20763862E+03 E0= -.20763030E+03  d E =-.166452E-01
    E0 / atoms = -207.63030 / 38 = -5.46396 eV
polymorph F2, state F2-1, 38 atoms: 1 F= -.20763280E+03 E0= -.20762455E+03  d E =-.164984E-01
    E0 / atoms = -207.62455 / 38 = -5.46380 eV
polymorph F1, state F1-6, 38 atoms: 1 F= -.20757115E+03 E0= -.20757040E+03  d E =-.150829E-02
    E0 / atoms = -207.57040 / 38 = -5.46238 eV
polymorph F2, state F2-6, 38 atoms: 1 F= -.20753368E+03 E0= -.20752465E+03  d E =-.180581E-01
    E0 / atoms = -207.52465 / 38 = -5.46117 eV
polymorph F1, state F1-SQS, 38 atoms: 1 F= -.20743137E+03 E0= -.20743134E+03  d E =-.627350E-04
    E0 / atoms = -207.43134 / 38 = -5.45872 eV
polymorph F2, state F2-9, 38 atoms: 1 F= -.20741568E+03 E0= -.20741565E+03  d E =-.598807E-04
    E0 / atoms = -207.41565 / 38 = -5.45831 eV
polymorph S51, state S51, 38 atoms: 1 F= -.20741060E+03 E0= -.20740260E+03  d E =-.159964E-01
    E0 / atoms = -207.40260 / 38 = -5.45796 eV
polymorph F1, state F1-8, 38 atoms: 1 F= -.20740764E+03 E0= -.20739638E+03  d E =-.225279E-01
    E0 / atoms = -207.39638 / 38 = -5.45780 eV
polymorph F2, state F2-8, 38 atoms: 1 F= -.20739365E+03 E0= -.20738263E+03  d E =-.220324E-01
    E0 / atoms = -207.38263 / 38 = -5.45744 eV
polymorph S31, state S31, 38 atoms: 1 F= -.20721024E+03 E0= -.20719866E+03  d E =-.231592E-01
    E0 / atoms = -207.19866 / 38 = -5.45260 eV
polymorph S23, state S23, 38 atoms: 1 F= -.20719937E+03 E0= -.20719252E+03  d E =-.136978E-01
    E0 / atoms = -207.19252 / 38 = -5.45243 eV
polymorph S34, state S34, 38 atoms: 1 F= -.20719408E+03 E0= -.20718448E+03  d E =-.192025E-01
    E0 / atoms = -207.18448 / 38 = -5.45222 eV
polymorph S27, state S27, 38 atoms: 1 F= -.20712839E+03 E0= -.20711403E+03  d E =-.287169E-01
    E0 / atoms = -207.11403 / 38 = -5.45037 eV
polymorph S28, state S28, 38 atoms: 1 F= -.20712443E+03 E0= -.20710927E+03  d E =-.303321E-01
    E0 / atoms = -207.10927 / 38 = -5.45024 eV
polymorph S43, state S43, 38 atoms: 1 F= -.20708738E+03 E0= -.20708004E+03  d E =-.146876E-01
    E0 / atoms = -207.08004 / 38 = -5.44947 eV
polymorph F3, state F3-1, 38 atoms: 1 F= -.20704936E+03 E0= -.20703925E+03  d E =-.202113E-01
    E0 / atoms = -207.03925 / 38 = -5.44840 eV
polymorph S52, state S52, 38 atoms: 1 F= -.20703870E+03 E0= -.20702689E+03  d E =-.236115E-01
    E0 / atoms = -207.02689 / 38 = -5.44808 eV
polymorph S50, state S50, 38 atoms: 1 F= -.20690717E+03 E0= -.20689529E+03  d E =-.237580E-01
    E0 / atoms = -206.89529 / 38 = -5.44461 eV
polymorph S172, state S172, 38 atoms: 1 F= -.20679877E+03 E0= -.20678984E+03  d E =-.178499E-01
    E0 / atoms = -206.78984 / 38 = -5.44184 eV
polymorph S147, state S147, 38 atoms: 1 F= -.20679472E+03 E0= -.20678473E+03  d E =-.199697E-01
    E0 / atoms = -206.78473 / 38 = -5.44170 eV
polymorph S170, state S170, 38 atoms: 1 F= -.20656076E+03 E0= -.20654829E+03  d E =-.249465E-01
    E0 / atoms = -206.54829 / 38 = -5.43548 eV
The same for the competing phases that are in no reaction up to 1200 K:
Sc5Si3, 16 atoms: 1 F= -.20117141E+03 E0= -.20114561E+03  d E =-.516063E-01
    E0 / atoms = -201.14561 / 16 = -12.57160 eV

VASP's OSZICAR for state S52:
       N       E                     dE             d eps       ncg     rms          rms(c)
DAV:   1    -0.207341814284E+03   -0.20734E+03   -0.31997E+00 19960   0.117E+01    0.356E+00
DAV:   2    -0.208809538659E+03   -0.14677E+01   -0.12475E+01 22486   0.170E+01    0.805E+00
DAV:   3    -0.206997368831E+03    0.18122E+01   -0.57116E+00 22120   0.111E+01    0.239E+00
DAV:   4    -0.207045908690E+03   -0.48540E-01   -0.32195E-01 22696   0.406E+00    0.181E+00
DAV:   5    -0.207043716002E+03    0.21927E-02   -0.72277E-02 22928   0.182E+00    0.112E+00
DAV:   6    -0.207043868859E+03   -0.15286E-03   -0.35122E-02 22800   0.117E+00    0.485E-01
DAV:   7    -0.207039363418E+03    0.45054E-02   -0.17553E-02 22408   0.100E+00    0.243E-01
DAV:   8    -0.207038865249E+03    0.49817E-03   -0.27161E-03 22440   0.322E-01    0.575E-02
DAV:   9    -0.207038838859E+03    0.26390E-04   -0.44792E-04 22680   0.135E-01    0.552E-02
DAV:  10    -0.207038752163E+03    0.86697E-04   -0.10377E-04 19728   0.933E-02    0.246E-02
DAV:  11    -0.207038704235E+03    0.47928E-04   -0.92630E-05 19952   0.738E-02    0.196E-02
DAV:  12    -0.207038698817E+03    0.54175E-05   -0.60087E-05 15816   0.439E-02
   1 F= -.20703870E+03 E0= -.20702689E+03  d E =-.236115E-01

VASP's OUTCAR for state S52, positions and forces, with the atoms in the order H H H H H H H H H H H H H H H H H H H H H H H H H H H H H H Si Si Si Sc Sc Ti Ti Ti:
 POSITION                                       TOTAL-FORCE (eV/Angst)
 -----------------------------------------------------------------------------------
      0.92053      7.00774     13.18634        -0.003397      0.006340      0.002107
      2.49276      7.00946     15.73667         0.002471     -0.003599      0.002107
      1.41928      6.87616     18.55036        -0.000940     -0.000319     -0.000246
      3.94096      4.46537     23.24857         0.000132     -0.001455      0.000881
      1.25964      1.75679      1.13969        -0.000574      0.000843     -0.001187
      3.50682      3.98241     23.61090         0.002584      0.000869     -0.000535
      3.85511      3.57183     16.99323         0.002312      0.003311      0.000470
      2.92605      3.86477     20.41784        -0.000571      0.000164      0.000028
      2.70087      2.16669     11.40825         0.000770      0.004927      0.012661
      1.32491      6.37173     13.24050         0.001975     -0.005488     -0.005171
      1.11920      2.65697      9.95198         0.000308      0.005973     -0.027116
      2.69511      5.91980      3.46587         0.000373      0.007662      0.002554
      1.11941      1.65182      4.49205         0.000397     -0.002608     -0.009951
      0.94362      1.36675      1.69022         0.000872      0.000780      0.000059
      2.69419      2.55730      5.13829         0.000571      0.004570     -0.018662
      2.11493      3.84552     14.51007         0.003508     -0.002421     -0.004173
      1.14822      4.14441     17.16438        -0.002015     -0.002808     -0.001223
      2.47274      4.13981     19.89670        -0.001020     -0.000125     -0.000214
      1.35474      6.95658     21.47678        -0.001017     -0.000835      0.001941
      2.19162      7.24316     24.88463         0.001264     -0.000623     -0.002617
      1.03254      7.28451     22.06060         0.000374     -0.001560     -0.003271
      2.93844      6.49799     16.04146        -0.002886      0.002601     -0.000756
      0.92847      6.40436     18.84880        -0.000752      0.001416     -0.000483
      2.68749      5.33810     11.54935         0.000455     -0.001161     -0.006796
      2.31050      3.82257     13.79040        -0.003609      0.000913      0.002535
      1.11782      4.52246     10.63767         0.000954      0.006926      0.007068
      1.12148      5.22879      5.51163         0.000637     -0.006560     -0.009301
      1.11832      1.75028      6.39607         0.000281      0.020878     -0.009165
      2.53120      6.90167     24.31746        -0.002417      0.001536     -0.000001
      2.69735      4.08674      2.02637         0.000843      0.002276     -0.004938
      2.69623      4.38409      3.48353        -0.000588     -0.026216      0.011756
      2.69353      4.06546      7.41303        -0.000718      0.020862      0.058629
      2.69564      6.02220      8.65125         0.001343     -0.043063     -0.057935
      1.12056      6.46649     10.88121        -0.000783     -0.010454      0.029665
      2.69235      0.67415      5.59687         0.000043      0.000020      0.022458
      1.11848      2.24711      8.16600        -0.000316      0.018531      0.030466
      2.69315      3.74757     10.11860        -0.001550      0.027564     -0.051689
      1.12001      3.39293      5.38332         0.000686     -0.029669      0.030043
 -----------------------------------------------------------------------------------
    total drift:                               -0.000416      0.001444     -0.003302
